# Thermal expansion and heat capacity: Ho2Re3H18, polymorph S3

The nominal charges in Ho2Re3H18 are Ho +3, Re +4 and H -1.

The phonons here are calculated in the learned interatomic potential that was used for the structure search.

## Polymorph S3

The structure (P1, 46 atoms) was taken from DFT and relaxed again in the learned potential, since phonons need a structure at rest in the forces that are used. Its volume went from 7.460 to 7.409 Å³ per atom, a change of −0.7%, and the furthest that an atom moved within the cell was 0.120 Å. The conventional cell is then a = 4.684, b = 8.558 and c = 9.213 Å, with α = 73.6°, β = 87.7° and γ = 74.3°.

The force constants come from moving each of the 46 atoms of the primitive cell by ±0.02 Å along three axes, in a supercell of 690 atoms whose shortest repeat is 18.2 Å. On a mesh of 10×6×6 wave vectors, which avoids Γ, the frequencies reach 64.75 THz and average 28.17 THz. The lowest is 0.29 THz, so none is imaginary.

The harmonic modes give the following.

| T (K) | Heat capacity at a fixed cell (J/(K mol of atoms)) | Vibrational entropy (J/(K mol of atoms)) |
| --- | --- | --- |
| 50 | 2.81 | 1.59 |
| 100 | 4.82 | 4.24 |
| 150 | 6.16 | 6.45 |
| 200 | 7.53 | 8.41 |
| 250 | 8.93 | 10.24 |
| 300 | 10.29 | 11.99 |
| 350 | 11.56 | 13.67 |
| 400 | 12.72 | 15.29 |
| 450 | 13.79 | 16.85 |
| 500 | 14.76 | 18.36 |
| 600 | 16.43 | 21.20 |
| 700 | 17.80 | 23.84 |
| 800 | 18.91 | 26.29 |
| 900 | 19.82 | 28.57 |
| 1000 | 20.55 | 30.70 |

As a test, six supercells were drawn from the harmonic phonons' own distribution of displacements, with zero-point motion. This is the rms force that the harmonic constants miss in them, as a share of the whole, at the first of 100, 300 and 600 K where it passes 40%. A large share need not shift an element's mean frequency much.

| T (K) | All atoms of S3 | H | Ho | Re |
| --- | --- | --- | --- | --- |
| 100 | 35% | 35% | 49% | 35% |
| 600 | 54% | 55% | 73% | 48% |

Polymorph S3's thermal expansion couldn't be calculated. It has atoms that moved by 0.19 Å under one sign of the xy strain and 0.03 Å under the other, and so fell into another minimum, which spoils the derivatives with strain. In S3 54% of the rms force at 600 K isn't harmonic, so its values at that temperature and above are rough. For Ho in S3 49% of the rms force isn't harmonic at 100 K, so that element's motion is rough from there. No separate long-range electric term is added to the phonons, so the splitting of longitudinal from transverse optical modes is missing at Γ and rough near it. Values above room temperature assume that the phase survives.
